# The study of a defect for S1: Al5N3P2O12

Its self-consistent runs, the preliminary ones and those for corrections included. Energies and band edges depend on the cutoff and k-points, and different programs and functionals share no zero. A gap that is reported also takes in k-points off these meshes
| Program | Functional | Cutoff (eV) | Cell | Å³/atom | k-points | Energy (eV) | Band edges on its mesh (eV) | Pressure (GPa) | Largest force (eV/Å) |
| --- | --- | --- | --- | --- | --- | --- | --- | --- | --- |
| Our DFT code | r2scan+rvv10 | 500 | Al10P4O24N6 | 12.534 | 14 | −24427.75083 | 3.5021 7.0360 | 0.056 | 0.5724 |
| Our DFT code | r2scan+rvv10 | 500 | Al10P4O24N6 | 12.541 | 14 | −24427.75562 | 3.4928 7.0564 | 0.000 | 0.0031 |
| Our DFT code | r2scan+rvv10 | 500 | Al10P4O24N6 | 12.541 | 42 | −24427.75565 | 3.5000 7.0554 | 0.000 | 0.0031 |
| Our DFT code | r2scan (the frozen core as stored) | 500 | Al10P4O24N6 | 12.541 | 14 | −24442.64593 | 3.5019 7.0656 | 0.417 | 0.1509 |
| Our DFT code | r2scan (the frozen core as stored) | 500 | Al10P4O24N6 | 12.541 | 42 | −24442.64596 | 3.5091 7.0646 | 0.417 | 0.1510 |
| Our DFT code | r2scan (the frozen core as stored) | 500 | Al10P4O24N6 | 12.541 | 42 | −24442.64596 | 3.5091 7.0646 |  |  |
| Our DFT code | hse06 (the frozen core as stored) | 500 | Al10P4O24N6 | 12.541 | 7 | −24363.37108 | 2.8856 7.7575 |  |  |
| Our DFT code | r2scan (the frozen core as stored) | 500 | Al10P4O24N6 | 12.541 | 19 | −24442.64589 | 3.5126 7.0656 | 0.417 | 0.1509 |
| VASP | r2scan | 420 | Al10P4O24N6 | 12.541 | 19 | −412.21673 |  | −1.848 | 2.9051 |
| VASP | r2scan+rvv10 | 420 | Al10P4O24N6 | 12.541 | 19 | −405.22405 |  | −2.538 | 2.9996 |
| Our DFT code | r2scan | 500 | Al10P4O24N6 | 12.541 | 14 | −24442.63464 | 3.5117 7.0721 | 0.705 | 0.1147 |
| Our DFT code | r2scan | 500 | Al10P4O24N6 | 12.541 | 42 | −24442.63467 | 3.5188 7.0711 | 0.705 | 0.1148 |
| Our DFT code | r2scan | 500 | Al10P4O24N6 | 12.541 | 14 | −24442.63464 | 3.5117 7.0721 |  |  |
| VASP | r2scan+rvv10 | 420 | Al1 | 15.904 | 120 | −6.67245 |  | −0.493 | 0.0000 |
| VASP | r2scan+rvv10 | 420 | H2 | 764.940 | 1 | −6.80923 |  | −0.011 | 0.0265 |
| VASP | r2scan+rvv10 | 420 | N2 | 764.940 | 1 | −17.72354 |  | 0.018 | 2.9433 |
| VASP | r2scan+rvv10 | 420 | P4 | 20.719 | 50 | −35.57264 |  | −1.224 | 0.0404 |
| Our DFT code | r2scan+rvv10 (spin) | 500 | Al4O6 | 8.514 | 17 | −5587.45720 | 7.3149 14.3752 | −1.655 | 0.0150 |
| Our DFT code | r2scan+rvv10 | 500 | Al4O6 | 8.462 | 13 | −5587.45990 | 7.3978 14.5325 | −0.080 | 0.0134 |
| Our DFT code | r2scan+rvv10 | 500 | Al4O6 | 8.462 | 55 | −5587.46000 | 7.3978 14.5325 | −0.079 | 0.0134 |
| Our DFT code | r2scan+rvv10 (spin) | 500 | P6N10 | 12.344 | 18 | −8404.50613 | 5.5263 9.8004 | −0.698 | 0.0885 |
| Our DFT code | r2scan+rvv10 | 500 | P6N10 | 12.250 | 15 | −8404.51499 | 5.6234 9.8482 | 0.020 | 0.0254 |
| Our DFT code | r2scan+rvv10 | 500 | P6N10 | 12.250 | 57 | −8404.51509 | 5.6234 9.7949 | 0.019 | 0.0254 |
| Our DFT code | r2scan+rvv10 (spin) | 500 | Al3P3O12 | 12.997 | 12 | −10735.55045 | 1.7135 8.1255 | −1.117 | 0.0332 |
| Our DFT code | r2scan+rvv10 | 500 | Al3P3O12 | 12.568 | 7 | −10735.58310 | 2.0262 8.5499 | 0.059 | 0.0256 |
| Our DFT code | r2scan+rvv10 | 500 | Al3P3O12 | 12.568 | 31 | −10735.58315 | 2.0262 8.5499 | 0.059 | 0.0253 |
| Our DFT code | r2scan+rvv10 (spin) | 500 | H4P4N8 | 9.758 | 20 | −6182.65365 | 4.7341 10.0770 | −1.198 | 0.0869 |
| Our DFT code | r2scan+rvv10 | 500 | H4P4N8 | 9.491 | 12 | −6182.67952 | 5.0350 10.3470 | 0.046 | 0.0114 |
| Our DFT code | r2scan+rvv10 | 500 | H4P4N8 | 9.491 | 54 | −6182.67974 | 5.0349 10.3470 | 0.046 | 0.0113 |

Its other runs
| Program | Run | Functional | Cutoff or basis | Atoms | k-mesh | Charge | Energy (eV) | Levels round the gap (eV) |
| --- | --- | --- | --- | --- | --- | --- | --- | --- |
| VASP | supercell | pbesol | 420 eV | 88 | one point |  | −685.22286 | 2.263 2.269 5.329 5.337 |
| VASP | supercell | pbesol | 420 eV | 89 | one point | +1 | −692.34532 | 1.948 2.413 5.088 5.380 |
| VASP | supercell | pbesol | 420 eV | 89 | one point | +1 | −691.81770 | 1.500 2.463 5.183 5.412 |
| VASP | supercell | pbesol | 420 eV | 89 | one point | +1 | −692.17777 | 2.107 2.431 5.431 5.556 |
| VASP | supercell | pbesol | 420 eV | 89 | one point | +1 | −691.46263 | 2.343 2.353 5.205 5.453 |
| VASP | supercell | pbesol | 420 eV | 89 | one point | -1 | −682.47627 | 2.348 3.611 5.310 5.441 |
| VASP | supercell | pbesol | 420 eV | 89 | one point | -1 | −682.49574 | 2.369 3.641 5.267 5.417 |
| VASP | supercell | pbesol | 420 eV | 89 | one point | -1 | −682.87175 | 2.405 2.850 5.107 5.216 |
| VASP | supercell | pbesol | 420 eV | 89 | one point | -1 | −682.43654 | 2.238 2.779 5.208 5.416 |
| VASP | supercell | pbesol | 420 eV | 89 | one point |  | −687.04126 | 2.428 5.383 5.399 5.815; 1.957 2.429 5.830 5.923 |
| VASP | supercell | pbesol | 420 eV | 89 | one point |  | −686.06918 | 2.299 3.397 4.908 5.251; 2.290 2.310 4.739 4.922 |
| VASP | supercell | r2scan+rvv10 | 420 eV | 88 | one point |  | −810.69620 | 2.082 2.086 5.505 5.512 |
| VASP | supercell | r2scan+rvv10 | 420 eV | 89 | one point | +1 | −817.75200 | 1.786 2.197 5.276 5.591 |
| VASP | supercell | r2scan+rvv10 | 420 eV | 89 | one point | -1 | −808.53448 | 2.199 2.578 5.276 5.409 |
